# A comparison of methods: Ca2GaBr3O10 (part 1 of 2)

The nominal charges in Ca2GaBr3O10 are Ca +2, Ga +1, Br +5 and O -2.

VASP's OUTCAR for polymorph S36, relaxed in r2SCAN+D3(BJ)
  FREE ENERGIE OF THE ION-ELECTRON SYSTEM (eV)
  ---------------------------------------------------
  free  energy   TOTEN  =      -309.86325777 eV
  energy  without entropy=     -309.86325777  energy(sigma->0) =     -309.86325777
 Edisp (eV)   -1.88214
  in kB      -1.26818    -1.40537    -1.44753     0.01484    -0.03742    -0.08321
  external pressure =       -1.37 kB  Pullay stress =        0.00 kB
 VOLUME and BASIS-vectors are now :
 -----------------------------------------------------------------------------
  energy-cutoff  :      600.00
  volume of cell :      679.22
      direct lattice vectors                 reciprocal lattice vectors
     5.512082110 -0.002217280 -0.001563194     0.181397688 -0.062242397  0.010850976
     2.721354892  7.930021553 -0.005892011     0.000044310  0.126071081 -0.022577739
     0.025333762  2.782104615 15.534950536     0.000018270  0.000041552  0.064363509
  length of vectors
     5.512082778  8.383975727 15.782123940     0.192085869  0.128076827  0.064363525

VASP's OUTCAR for polymorph S36, relaxed in r2SCAN+D4
  FREE ENERGIE OF THE ION-ELECTRON SYSTEM (eV)
  ---------------------------------------------------
  free  energy   TOTEN  =      -309.53490070 eV
  energy  without entropy=     -309.53490070  energy(sigma->0) =     -309.53490070
  Edisp (eV):   -1.54010
  in kB      -1.68848    -1.78269    -1.93699     0.02807    -0.05664     0.02764
  external pressure =       -1.80 kB  Pullay stress =        0.00 kB
 VOLUME and BASIS-vectors are now :
 -----------------------------------------------------------------------------
  energy-cutoff  :      600.00
  volume of cell :      685.94
      direct lattice vectors                 reciprocal lattice vectors
     5.519696979 -0.001898156  0.000546409     0.181146927 -0.062178351  0.010670260
     2.725578170  7.938936170 -0.009385992     0.000045514  0.125919420 -0.022342917
     0.031314913  2.776557998 15.648090678    -0.000006298  0.000077700  0.063891786
  length of vectors
     5.519697333  8.393781744 15.892545322     0.191818171  0.127886310  0.063891833

VASP's OUTCAR for polymorph S36, relaxed in r2SCAN+rVV10
  FREE ENERGIE OF THE ION-ELECTRON SYSTEM (eV)
  ---------------------------------------------------
  free  energy   TOTEN  =      -300.24165817 eV
  energy  without entropy=     -300.24165817  energy(sigma->0) =     -300.24165817
  in kB      -1.54098    -1.59553    -1.54160     0.05728     0.06464     0.08942
  external pressure =       -1.56 kB  Pullay stress =        0.00 kB
 VOLUME and BASIS-vectors are now :
 -----------------------------------------------------------------------------
  energy-cutoff  :      600.00
  volume of cell :      659.25
      direct lattice vectors                 reciprocal lattice vectors
     5.509612228  0.000309579  0.011461547     0.181473090  0.062303479  0.011722424
    -2.723819795  7.930448953  0.017524818    -0.000056383  0.126024528  0.023699699
    -0.000487364 -2.835793690 15.079496674    -0.000137868 -0.000193816  0.066278758
  length of vectors
     5.509624158  8.385196598 15.343824361     0.192228045  0.128233618  0.066279185

VASP's OUTCAR for polymorph S15, relaxed in r2SCAN+D3(BJ)
  FREE ENERGIE OF THE ION-ELECTRON SYSTEM (eV)
  ---------------------------------------------------
  free  energy   TOTEN  =      -619.82691751 eV
  energy  without entropy=     -619.82691751  energy(sigma->0) =     -619.82691751
 Edisp (eV)   -3.83445
  in kB      -1.31437    -1.28310    -1.51639     0.02160     0.01008     0.02615
  external pressure =       -1.37 kB  Pullay stress =        0.00 kB
 VOLUME and BASIS-vectors are now :
 -----------------------------------------------------------------------------
  energy-cutoff  :      600.00
  volume of cell :     1322.21
      direct lattice vectors                 reciprocal lattice vectors
     8.399967878 -0.000296763  0.001757334     0.119047114  0.041484121  0.011597426
    -3.631605395 10.423605233 -0.007067381     0.000002368  0.095940231  0.004880894
    -1.203452083 -0.768243904 15.101404132    -0.000013852  0.000040072  0.066219943
  length of vectors
     8.399968067 11.038122746 15.168747555     0.126600347  0.096064307  0.066219956

VASP's OUTCAR for polymorph S15, relaxed in r2SCAN+D4
  FREE ENERGIE OF THE ION-ELECTRON SYSTEM (eV)
  ---------------------------------------------------
  free  energy   TOTEN  =      -619.16291118 eV
  energy  without entropy=     -619.16291118  energy(sigma->0) =     -619.16291118
  Edisp (eV):   -3.15088
  in kB      -1.48440    -1.44585    -1.59860     0.02519     0.01240     0.02211
  external pressure =       -1.51 kB  Pullay stress =        0.00 kB
 VOLUME and BASIS-vectors are now :
 -----------------------------------------------------------------------------
  energy-cutoff  :      600.00
  volume of cell :     1330.50
      direct lattice vectors                 reciprocal lattice vectors
     8.411363677  0.000031134  0.001328835     0.118884808  0.041418940  0.011552619
    -3.636124977 10.437957957 -0.004253425    -0.000001119  0.095805762  0.004840207
    -1.205871809 -0.765621784 15.154233630    -0.000010425  0.000023258  0.065988506
  length of vectors
     8.411363782 11.053161957 15.221402710     0.126422266  0.095927950  0.065988511

VASP's OUTCAR for polymorph S15, relaxed in r2SCAN+rVV10
  FREE ENERGIE OF THE ION-ELECTRON SYSTEM (eV)
  ---------------------------------------------------
  free  energy   TOTEN  =      -600.62104708 eV
  energy  without entropy=     -600.62104708  energy(sigma->0) =     -600.62104708
  in kB      -2.08274    -2.00504    -2.04676    -0.12516    -0.17670    -0.08825
  external pressure =       -2.04 kB  Pullay stress =        0.00 kB
 VOLUME and BASIS-vectors are now :
 -----------------------------------------------------------------------------
  energy-cutoff  :      600.00
  volume of cell :     1293.25
      direct lattice vectors                 reciprocal lattice vectors
     8.402006384  0.001530218  0.018380942     0.118985343  0.041530078  0.012014420
    -3.633959044 10.421299091 -0.034084254    -0.000027742  0.095962999  0.004691966
    -1.239043276 -0.722422619 14.768108760    -0.000148158  0.000169789  0.067709353
  length of vectors
     8.402026629 11.036770126 14.837592764     0.126596231  0.096077637  0.067709728

VASP's OUTCAR for polymorph S14, relaxed in r2SCAN+D3(BJ)
  FREE ENERGIE OF THE ION-ELECTRON SYSTEM (eV)
  ---------------------------------------------------
  free  energy   TOTEN  =      -619.78217551 eV
  energy  without entropy=     -619.78217551  energy(sigma->0) =     -619.78217551
 Edisp (eV)   -3.82001
  in kB      -2.03264    -2.04087    -1.55682     0.03849     0.04120    -0.00324
  external pressure =       -1.88 kB  Pullay stress =        0.00 kB
 VOLUME and BASIS-vectors are now :
 -----------------------------------------------------------------------------
  energy-cutoff  :      600.00
  volume of cell :     1321.03
      direct lattice vectors                 reciprocal lattice vectors
     8.388983344  0.000315279  0.002406237     0.119193722  0.041620496  0.030224325
    -3.643211557 10.435271135 -0.002422214    -0.000007729  0.095829489  0.014390237
    -3.034999046 -2.266169821 15.089566153    -0.000019008  0.000008746  0.066268448
  length of vectors
     8.388983695 11.052957974 15.557691074     0.129818792  0.096903921  0.066268451

VASP's OUTCAR for polymorph S14, relaxed in r2SCAN+D4
  FREE ENERGIE OF THE ION-ELECTRON SYSTEM (eV)
  ---------------------------------------------------
  free  energy   TOTEN  =      -619.12288951 eV
  energy  without entropy=     -619.12288951  energy(sigma->0) =     -619.12288951
  Edisp (eV):   -3.14559
  in kB      -1.92903    -1.94110    -1.42671     0.03384     0.03491     0.00248
  external pressure =       -1.77 kB  Pullay stress =        0.00 kB
 VOLUME and BASIS-vectors are now :
 -----------------------------------------------------------------------------
  energy-cutoff  :      600.00
  volume of cell :     1327.53
      direct lattice vectors                 reciprocal lattice vectors
     8.399836496  0.000445743  0.003438154     0.119035393  0.041577283  0.030141789
    -3.647763001 10.446927278 -0.004709599    -0.000010962  0.095724577  0.014370958
    -3.037132323 -2.271383654 15.127310549    -0.000027058  0.000020352  0.066103227
  length of vectors
     8.399837212 11.065463688 15.595476296     0.129640359  0.096797310  0.066103236

VASP's OUTCAR for polymorph S14, relaxed in r2SCAN+rVV10
  FREE ENERGIE OF THE ION-ELECTRON SYSTEM (eV)
  ---------------------------------------------------
  free  energy   TOTEN  =      -600.57406449 eV
  energy  without entropy=     -600.57406449  energy(sigma->0) =     -600.57406449
  in kB      -2.03347    -2.04492    -1.92795     0.00669    -0.00446     0.00506
  external pressure =       -2.00 kB  Pullay stress =        0.00 kB
 VOLUME and BASIS-vectors are now :
 -----------------------------------------------------------------------------
  energy-cutoff  :      600.00
  volume of cell :     1298.68
      direct lattice vectors                 reciprocal lattice vectors
     8.372759415  0.000010821  0.000428215     0.119433315  0.041667650  0.030684774
    -3.636571135 10.424086811 -0.000633944    -0.000000870  0.095932248  0.014576931
    -3.034070413 -2.260998752 14.879679131    -0.000003437  0.000002888  0.067205488
  length of vectors
     8.372759426 11.040209956 15.353258601     0.130161688  0.097033412  0.067205488

VASP's OUTCAR for polymorph S12, relaxed in r2SCAN+D3(BJ)
  FREE ENERGIE OF THE ION-ELECTRON SYSTEM (eV)
  ---------------------------------------------------
  free  energy   TOTEN  =      -619.78793091 eV
  energy  without entropy=     -619.78793091  energy(sigma->0) =     -619.78793091
 Edisp (eV)   -3.80692
  in kB      -1.97574    -2.06184    -1.54677     0.01351     0.04894    -0.01348
  external pressure =       -1.86 kB  Pullay stress =        0.00 kB
 VOLUME and BASIS-vectors are now :
 -----------------------------------------------------------------------------
  energy-cutoff  :      600.00
  volume of cell :     1328.70
      direct lattice vectors                 reciprocal lattice vectors
     8.394248479 -0.000172636 -0.003133912     0.119135105  0.041552709  0.013562130
    -3.639699198 10.435064995  0.000791330     0.000003936  0.095831714  0.005262466
    -1.436335964 -0.832947067 15.169390735     0.000024612  0.000003585  0.065924753
  length of vectors
     8.394249066 11.051605871 15.259989420     0.126900482  0.095976095  0.065924758

VASP's OUTCAR for polymorph S12, relaxed in r2SCAN+D4
  FREE ENERGIE OF THE ION-ELECTRON SYSTEM (eV)
  ---------------------------------------------------
  free  energy   TOTEN  =      -619.13654571 eV
  energy  without entropy=     -619.13654571  energy(sigma->0) =     -619.13654571
  Edisp (eV):   -3.11040
  in kB      -1.64379    -1.65341    -1.99793     0.01385     0.06751     0.05538
  external pressure =       -1.77 kB  Pullay stress =        0.00 kB
 VOLUME and BASIS-vectors are now :
 -----------------------------------------------------------------------------
  energy-cutoff  :      600.00
  volume of cell :     1350.08
      direct lattice vectors                 reciprocal lattice vectors
     8.396298781 -0.000486839 -0.014665506     0.119125879  0.041513387  0.013382310
    -3.640978938 10.435561365  0.038806252     0.000014090  0.095812927  0.004886305
    -1.457209297 -0.785606570 15.408739681     0.000113344 -0.000201790  0.064898665
  length of vectors
     8.396311603 11.052564162 15.497415758     0.126859854  0.095937444  0.064899078

VASP's OUTCAR for polymorph S12, relaxed in r2SCAN+rVV10
  FREE ENERGIE OF THE ION-ELECTRON SYSTEM (eV)
  ---------------------------------------------------
  free  energy   TOTEN  =      -600.56813730 eV
  energy  without entropy=     -600.56813730  energy(sigma->0) =     -600.56813730
  in kB      -1.88933    -1.89225    -1.71402     0.03502    -0.01115     0.03091
  external pressure =       -1.83 kB  Pullay stress =        0.00 kB
 VOLUME and BASIS-vectors are now :
 -----------------------------------------------------------------------------
  energy-cutoff  :      600.00
  volume of cell :     1304.49
      direct lattice vectors                 reciprocal lattice vectors
     8.379390421 -0.005945995  0.063935515     0.119257560  0.041488349  0.014718481
    -3.625804385 10.424833931 -0.007104316     0.000025893  0.095937563  0.005528666
    -1.542797899 -0.859601072 14.923669070    -0.000510907 -0.000132073  0.066947226
  length of vectors
     8.379636444 11.037376065 15.027808818     0.127123099  0.096096737  0.066949306

VASP's OUTCAR for polymorph S7, relaxed in r2SCAN+D3(BJ)
  FREE ENERGIE OF THE ION-ELECTRON SYSTEM (eV)
  ---------------------------------------------------
  free  energy   TOTEN  =      -309.91073531 eV
  energy  without entropy=     -309.91073531  energy(sigma->0) =     -309.91073531
 Edisp (eV)   -1.91966
  in kB      -1.86190    -1.86119    -1.97058     0.03297    -0.02575     0.01534
  external pressure =       -1.90 kB  Pullay stress =        0.00 kB
 VOLUME and BASIS-vectors are now :
 -----------------------------------------------------------------------------
  energy-cutoff  :      600.00
  volume of cell :      657.78
      direct lattice vectors                 reciprocal lattice vectors
     5.518230374 -0.000942714  0.000711220     0.181208245 -0.062374741 -0.010748581
     2.733259942  7.940559461 -0.000102224     0.000022798  0.125927735 -0.009973060
     1.299512344  1.188574341 15.010849175    -0.000008586  0.000003813  0.066618924
  length of vectors
     5.518230501  8.397808909 15.113802773     0.191944180  0.126322036  0.066618925

VASP's OUTCAR for polymorph S7, relaxed in r2SCAN+D4
  FREE ENERGIE OF THE ION-ELECTRON SYSTEM (eV)
  ---------------------------------------------------
  free  energy   TOTEN  =      -309.57778763 eV
  energy  without entropy=     -309.57778763  energy(sigma->0) =     -309.57778763
  Edisp (eV):   -1.57816
  in kB      -1.94741    -1.88244    -1.89012     0.01417     0.04448    -0.09315
  external pressure =       -1.91 kB  Pullay stress =        0.00 kB
 VOLUME and BASIS-vectors are now :
 -----------------------------------------------------------------------------
  energy-cutoff  :      600.00
  volume of cell :      661.71
      direct lattice vectors                 reciprocal lattice vectors
     5.526779358 -0.000308531  0.026594951     0.180980484 -0.062290637 -0.009716997
     2.737623190  7.948810404  0.032922363     0.000053264  0.125826443 -0.009609239
     1.205114986  1.150422544 15.070679551    -0.000319489 -0.000164949  0.066392148
  length of vectors
     5.526843354  8.407095304 15.162491757     0.191646756  0.126192845  0.066393121

VASP's OUTCAR for polymorph S7, relaxed in r2SCAN+rVV10
  FREE ENERGIE OF THE ION-ELECTRON SYSTEM (eV)
  ---------------------------------------------------
  free  energy   TOTEN  =      -300.30422996 eV
  energy  without entropy=     -300.30422996  energy(sigma->0) =     -300.30422996
  in kB      -1.78776    -1.56095    -1.85656     0.01789     0.02311     0.11967
  external pressure =       -1.74 kB  Pullay stress =        0.00 kB
 VOLUME and BASIS-vectors are now :
 -----------------------------------------------------------------------------
  energy-cutoff  :      600.00
  volume of cell :      642.00
      direct lattice vectors                 reciprocal lattice vectors
     5.517213491 -0.000851633 -0.024070886     0.181197496 -0.062634260 -0.010028265
     2.734548807  7.912786315 -0.011778696    -0.000022056  0.126371175 -0.009526318
     1.196658469  1.108324987 14.699691957     0.000296695 -0.000001304  0.068004582
  length of vectors
     5.517266065  8.371982034 14.789905997     0.191979554  0.126729732  0.068005229

VASP's OUTCAR for polymorph S3, relaxed in r2SCAN+D3(BJ)
  FREE ENERGIE OF THE ION-ELECTRON SYSTEM (eV)
  ---------------------------------------------------
  free  energy   TOTEN  =      -309.90893996 eV
  energy  without entropy=     -309.90893996  energy(sigma->0) =     -309.90893996
 Edisp (eV)   -1.91895
  in kB      -1.48180    -1.48276    -1.97028    -0.11030     0.04152    -0.07287
  external pressure =       -1.64 kB  Pullay stress =        0.00 kB
 VOLUME and BASIS-vectors are now :
 -----------------------------------------------------------------------------
  energy-cutoff  :      600.00
  volume of cell :      658.28
      direct lattice vectors                 reciprocal lattice vectors
     5.519320617 -0.000671330  0.007880084     0.181207204 -0.062589436 -0.023182104
     2.736908580  7.918100987  0.015446249     0.000034136  0.126306759 -0.013148564
     2.469233103  1.567914980 15.067998377    -0.000094801 -0.000096745  0.066391418
  length of vectors
     5.519326283  8.377781950 15.349268536     0.193108515  0.126989303  0.066391556

VASP's OUTCAR for polymorph S3, relaxed in r2SCAN+D4
  FREE ENERGIE OF THE ION-ELECTRON SYSTEM (eV)
  ---------------------------------------------------
  free  energy   TOTEN  =      -309.57704105 eV
  energy  without entropy=     -309.57704105  energy(sigma->0) =     -309.57704105
  Edisp (eV):   -1.57686
  in kB      -1.84206    -1.80186    -2.17240    -0.11785     0.02029    -0.04791
  external pressure =       -1.94 kB  Pullay stress =        0.00 kB
 VOLUME and BASIS-vectors are now :
 -----------------------------------------------------------------------------
  energy-cutoff  :      600.00
  volume of cell :      662.65
      direct lattice vectors                 reciprocal lattice vectors
     5.528593403 -0.000468112  0.007389156     0.180903411 -0.062489720 -0.023095419
     2.741799823  7.931870526  0.014746168     0.000028183  0.126088277 -0.013099054
     2.472103556  1.569832310 15.116139535    -0.000088458 -0.000092456  0.066178525
  length of vectors
     5.528598361  8.392392613 15.397186234     0.192780724  0.126766871  0.066178649

VASP's OUTCAR for polymorph S3, relaxed in r2SCAN+rVV10
  FREE ENERGIE OF THE ION-ELECTRON SYSTEM (eV)
  ---------------------------------------------------
  free  energy   TOTEN  =      -300.30789272 eV
  energy  without entropy=     -300.30789272  energy(sigma->0) =     -300.30789272
  in kB      -1.67083    -1.65141    -1.59004     0.01926     0.07114    -0.00844
  external pressure =       -1.64 kB  Pullay stress =        0.00 kB
 VOLUME and BASIS-vectors are now :
 -----------------------------------------------------------------------------
  energy-cutoff  :      600.00
  volume of cell :      638.94
      direct lattice vectors                 reciprocal lattice vectors
     5.519969245 -0.000458997 -0.045239116     0.180948930 -0.062682199 -0.025170681
     2.738820994  7.916838297 -0.026145631    -0.000099490  0.126303146 -0.013421030
     2.568775151  1.553269277 14.598523814     0.000560561  0.000031961  0.068398039
  length of vectors
     5.520154641  8.377240157 14.903964197     0.193145377  0.127014246  0.068400343

VASP's OUTCAR for polymorph S6, relaxed in r2SCAN+D3(BJ)
  FREE ENERGIE OF THE ION-ELECTRON SYSTEM (eV)
  ---------------------------------------------------
  free  energy   TOTEN  =      -309.92164003 eV
  energy  without entropy=     -309.92164003  energy(sigma->0) =     -309.92164003
 Edisp (eV)   -1.93396
  in kB      -1.32578    -1.37224    -1.78314     0.06816     0.08236    -0.06071
  external pressure =       -1.49 kB  Pullay stress =        0.00 kB
 VOLUME and BASIS-vectors are now :
 -----------------------------------------------------------------------------
  energy-cutoff  :      600.00
  volume of cell :      653.35
      direct lattice vectors                 reciprocal lattice vectors
     5.522973150  0.000894350  0.012125308     0.181126804 -0.062113617 -0.024982704
     2.717088297  7.921429957  0.004357153     0.000007517  0.126244260 -0.012735760
     2.577454953  1.507015505 14.939935872    -0.000147005  0.000013593  0.066958682
  length of vectors
     5.522986533  8.374463586 15.235355383     0.193104003  0.126885038  0.066958845

VASP's OUTCAR for polymorph S6, relaxed in r2SCAN+D4
  FREE ENERGIE OF THE ION-ELECTRON SYSTEM (eV)
  ---------------------------------------------------
  free  energy   TOTEN  =      -309.58689539 eV
  energy  without entropy=     -309.58689539  energy(sigma->0) =     -309.58689539
  Edisp (eV):   -1.59351
  in kB      -2.11640    -2.19151    -2.49395    -0.02838    -0.07130    -0.08223
  external pressure =       -2.27 kB  Pullay stress =        0.00 kB
 VOLUME and BASIS-vectors are now :
 -----------------------------------------------------------------------------
  energy-cutoff  :      600.00
  volume of cell :      654.06
      direct lattice vectors                 reciprocal lattice vectors
     5.534744192  0.000857068  0.007385699     0.180719713 -0.061993049 -0.024947021
     2.722822997  7.938557612 -0.002709846    -0.000002554  0.125964008 -0.012703299
     2.570437987  1.501602519 14.889148538    -0.000089646  0.000053677  0.067173071
  length of vectors
     5.534749186  8.392524613 15.183830405     0.192678766  0.126602942  0.067173152

VASP's OUTCAR for polymorph S6, relaxed in r2SCAN+rVV10
  FREE ENERGIE OF THE ION-ELECTRON SYSTEM (eV)
  ---------------------------------------------------
  free  energy   TOTEN  =      -300.33242203 eV
  energy  without entropy=     -300.33242203  energy(sigma->0) =     -300.33242203
  in kB      -1.76901    -1.82625    -1.90129    -0.01515    -0.03397    -0.00610
  external pressure =       -1.83 kB  Pullay stress =        0.00 kB
 VOLUME and BASIS-vectors are now :
 -----------------------------------------------------------------------------
  energy-cutoff  :      600.00
  volume of cell :      633.84
      direct lattice vectors                 reciprocal lattice vectors
     5.523406033 -0.001245248 -0.027862806     0.180898297 -0.061875217 -0.026853119
     2.718188610  7.919709209  0.062635710    -0.000031723  0.126372555 -0.011936580
     2.619067853  1.369191446 14.488666889     0.000348018 -0.000665310  0.069019425
  length of vectors
     5.523476450  8.373426211 14.787010173     0.193064307  0.126935045  0.069023509

VASP's OUTCAR for polymorph S4, relaxed in r2SCAN+D3(BJ)
  FREE ENERGIE OF THE ION-ELECTRON SYSTEM (eV)
  ---------------------------------------------------
  free  energy   TOTEN  =      -309.93162809 eV
  energy  without entropy=     -309.93162809  energy(sigma->0) =     -309.93162809
 Edisp (eV)   -1.93533
  in kB      -2.35529    -2.33324    -1.74480    -0.04477     0.01324    -0.02493
  external pressure =       -2.14 kB  Pullay stress =        0.00 kB
 VOLUME and BASIS-vectors are now :
 -----------------------------------------------------------------------------
  energy-cutoff  :      600.00
  volume of cell :      650.69
      direct lattice vectors                 reciprocal lattice vectors
     5.523817895  0.001784485 -0.000987545     0.181052342 -0.061963053 -0.010535919
     2.720651622  7.948699155  0.005189618    -0.000041362  0.125823517 -0.003997814
     1.023778376  0.471258899 14.821377481     0.000012078 -0.000048185  0.067470810
  length of vectors
     5.523818271  8.401415978 14.864166224     0.191651705  0.125887019  0.067470828

VASP's OUTCAR for polymorph S4, relaxed in r2SCAN+D4
  FREE ENERGIE OF THE ION-ELECTRON SYSTEM (eV)
  ---------------------------------------------------
  free  energy   TOTEN  =      -309.60554628 eV
  energy  without entropy=     -309.60554628  energy(sigma->0) =     -309.60554628
  Edisp (eV):   -1.59162
  in kB      -1.72991    -1.73217    -1.70381    -0.02024     0.01460    -0.04103
  external pressure =       -1.72 kB  Pullay stress =        0.00 kB
 VOLUME and BASIS-vectors are now :
 -----------------------------------------------------------------------------
  energy-cutoff  :      600.00
  volume of cell :      655.43
      direct lattice vectors                 reciprocal lattice vectors
     5.525073287  0.004480335 -0.003756263     0.181036299 -0.062035886 -0.010415316
     2.725148024  7.952865514 -0.001185268    -0.000104640  0.125776117 -0.003893710
     1.016927214  0.462727116 14.919859532     0.000045570 -0.000005626  0.067021828
  length of vectors
     5.525076381  8.406812894 14.961633126     0.191653519  0.125836416  0.067021844

VASP's OUTCAR for polymorph S4, relaxed in r2SCAN+rVV10
  FREE ENERGIE OF THE ION-ELECTRON SYSTEM (eV)
  ---------------------------------------------------
  free  energy   TOTEN  =      -300.34008757 eV
  energy  without entropy=     -300.34008757  energy(sigma->0) =     -300.34008757
  in kB      -2.02210    -1.98649    -2.15693     0.07568     0.07368    -0.02640
  external pressure =       -2.06 kB  Pullay stress =        0.00 kB
 VOLUME and BASIS-vectors are now :
 -----------------------------------------------------------------------------
  energy-cutoff  :      600.00
  volume of cell :      636.80
      direct lattice vectors                 reciprocal lattice vectors
     5.514100594 -0.002147721 -0.010903232     0.181307224 -0.062116957 -0.011035076
     2.716360575  7.932377117 -0.021688379     0.000040709  0.126040083 -0.004239769
     1.053403268  0.489219725 14.553663585     0.000135891  0.000141293  0.068696636
  length of vectors
     5.514111792  8.384610420 14.599935552     0.191970307  0.126111378  0.068696916

VASP's OUTCAR for polymorph S5, relaxed in r2SCAN+D3(BJ)
  FREE ENERGIE OF THE ION-ELECTRON SYSTEM (eV)
  ---------------------------------------------------
  free  energy   TOTEN  =      -309.93414833 eV
  energy  without entropy=     -309.93414833  energy(sigma->0) =     -309.93414833
 Edisp (eV)   -1.94192
  in kB      -1.87194    -1.90832    -1.80880    -0.00931    -0.10327    -0.01635
  external pressure =       -1.86 kB  Pullay stress =        0.00 kB
 VOLUME and BASIS-vectors are now :
 -----------------------------------------------------------------------------
  energy-cutoff  :      600.00
  volume of cell :      647.63
      direct lattice vectors                 reciprocal lattice vectors
     5.528634349  0.001930805  0.001423025     0.180900127 -0.062792950 -0.006615554
     2.756785813  7.940533261  0.014117039    -0.000035685  0.126005987 -0.032326246
     1.854456176  3.787364997 14.760899864    -0.000017406 -0.000114456  0.067778101
  length of vectors
     5.528634870  8.405482484 15.351459414     0.191602652  0.130086495  0.067778200

VASP's OUTCAR for polymorph S5, relaxed in r2SCAN+D4
  FREE ENERGIE OF THE ION-ELECTRON SYSTEM (eV)
  ---------------------------------------------------
  free  energy   TOTEN  =      -309.59903116 eV
  energy  without entropy=     -309.59903116  energy(sigma->0) =     -309.59903116
  Edisp (eV):   -1.59695
  in kB      -1.96735    -2.03814    -1.75150    -0.01802    -0.10785    -0.03216
  external pressure =       -1.92 kB  Pullay stress =        0.00 kB
 VOLUME and BASIS-vectors are now :
 -----------------------------------------------------------------------------
  energy-cutoff  :      600.00
  volume of cell :      651.82
      direct lattice vectors                 reciprocal lattice vectors
     5.537082614  0.001806231  0.004501409     0.180626389 -0.062691812 -0.006664643
     2.760815362  7.952380128  0.019054145    -0.000014815  0.125830973 -0.032267567
     1.865216441  3.799142668 14.814323790    -0.000054865 -0.000142794  0.067545765
  length of vectors
     5.537084739  8.418005359 15.407034326     0.191312762  0.129902386  0.067545938

VASP's OUTCAR for polymorph S5, relaxed in r2SCAN+rVV10
  FREE ENERGIE OF THE ION-ELECTRON SYSTEM (eV)
  ---------------------------------------------------
  free  energy   TOTEN  =      -300.35613494 eV
  energy  without entropy=     -300.35613494  energy(sigma->0) =     -300.35613494
  in kB      -1.95112    -1.97533    -1.95471     0.00819     0.04441     0.00069
  external pressure =       -1.96 kB  Pullay stress =        0.00 kB
 VOLUME and BASIS-vectors are now :
 -----------------------------------------------------------------------------
  energy-cutoff  :      600.00
  volume of cell :      630.99
      direct lattice vectors                 reciprocal lattice vectors
     5.525830087 -0.002952707  0.009183544     0.180923396 -0.062929154  0.006777899
     2.756780018  7.931268311  0.050458027     0.000127002  0.126266985 -0.035820951
     0.882342487  4.089861377 14.419676413    -0.000115670 -0.000401761  0.069470714
  length of vectors
     5.525838507  8.396868411 15.014411817     0.191674968  0.131249793  0.069471972

VASP's OUTCAR for polymorph S1, relaxed in r2SCAN+D3(BJ)
  FREE ENERGIE OF THE ION-ELECTRON SYSTEM (eV)
  ---------------------------------------------------
  free  energy   TOTEN  =      -309.95604600 eV
  energy  without entropy=     -309.95604600  energy(sigma->0) =     -309.95604600
 Edisp (eV)   -1.95057
  in kB      -2.45726    -2.56092    -1.91549    -0.03727    -0.01751     0.07368
  external pressure =       -2.31 kB  Pullay stress =        0.00 kB
 VOLUME and BASIS-vectors are now :
 -----------------------------------------------------------------------------
  energy-cutoff  :      600.00
  volume of cell :      642.93
      direct lattice vectors                 reciprocal lattice vectors
     5.524470485  0.000928214  0.003574192     0.181037311 -0.062223147 -0.021690349
     2.734470779  7.956172968 -0.000778337    -0.000013277  0.125691947 -0.012119758
     2.237663689  1.410849657 14.629230514    -0.000044231  0.000021890  0.068360950
  length of vectors
     5.524471719  8.412967333 14.866473051     0.192656947  0.126274916  0.068360968

VASP's OUTCAR for polymorph S1, relaxed in r2SCAN+D4
  FREE ENERGIE OF THE ION-ELECTRON SYSTEM (eV)
  ---------------------------------------------------
  free  energy   TOTEN  =      -309.62046569 eV
  energy  without entropy=     -309.62046569  energy(sigma->0) =     -309.62046569
  Edisp (eV):   -1.60748
  in kB      -2.41326    -2.50886    -1.84006    -0.04295    -0.03630     0.08517
  external pressure =       -2.25 kB  Pullay stress =        0.00 kB
 VOLUME and BASIS-vectors are now :
 -----------------------------------------------------------------------------
  energy-cutoff  :      600.00
  volume of cell :      646.17
      direct lattice vectors                 reciprocal lattice vectors
     5.530905231  0.001206220  0.003882718     0.180830980 -0.062159617 -0.021643811
     2.738054502  7.965691329 -0.000889056    -0.000018897  0.125543529 -0.012083133
     2.241134122  1.412153661 14.668745365    -0.000047866  0.000024062  0.068177153
  length of vectors
     5.530906725  8.423133716 14.906003847     0.192437304  0.126123670  0.068177174
